# Inelastic neutron scattering: Sr5Ge2Cl2, polymorph S9

The nominal charges in Sr5Ge2Cl2 are Sr +2, Ge -4 and Cl -1.

Inelastic neutron scattering of polymorph S9: peaks of a powder's coherent one-phonon spectrum at 20 K, from the learned potential's phonons, averaged over Q from 2 to 10 1/Å
A peak is a bin, 0.33 meV wide, that stands over three combined standard errors above the dip between it and any higher one. The search starts after the first bin that lies wholly above 0.1 THz, and at most the ten highest are listed.
| Energy (meV) | THz | S (fm² per meV and atom) | Standard error of S over ten batches of directions |
| --- | --- | --- | --- |
| 3.4 | 0.83 | 0.3594 | ±0.0091 |
| 5.0 | 1.22 | 0.3567 | ±0.0102 |
| 6.7 | 1.61 | 0.3858 | ±0.0046 |
| 8.6 | 2.08 | 0.3781 | ±0.0066 |
| 10.6 | 2.56 | 0.4154 | ±0.0057 |
| 11.9 | 2.87 | 0.4135 | ±0.0037 |
| 13.2 | 3.19 | 0.3338 | ±0.0079 |
| 13.8 | 3.34 | 0.3606 | ±0.0069 |
| 18.7 | 4.52 | 0.3667 | ±0.0086 |
| 19.7 | 4.76 | 0.3702 | ±0.0064 |

Limits and warnings
The bars cover the sampling alone. Incoherent scattering, absorption, scattering by several phonons and the modes' widths are left out, as is which Q and E an instrument can reach.
In S9 54% of the rms force at 600 K isn't harmonic, so its values at that temperature and above are rough.
For Cl in S9 42% of the rms force isn't harmonic at 300 K, so that element's motion is rough from there.
No separate long-range electric term is added to the phonons, so the splitting of longitudinal from transverse optical modes is missing at Γ and rough near it.

Wall time and hardware
The phonons, the pair distributions and the neutron spectra together, in the learned potential, for S9 (54 atoms in the cell): 61 s on one H100 and 20 CPU cores, both shared with up to five other calculations.
